# Thermoelectric transport: KRbTa3AuO9, polymorph S91

The nominal charges in KRbTa3AuO9 are K +1, Rb +1, Ta +5, Au +1 and O -2.

Seebeck coefficient from the bands alone at 300 K, by net doping, for S91 with a gap of 5.72 eV, in μV/K (VASP, r²SCAN without spin–orbit coupling; BoltzTraP2; ± is the largest change with a tenth of the k-points left out)
| State | Carriers | 10¹⁸ per cm³ | 10¹⁹ | 10²⁰ | 10¹⁹, with the rate following the density of states |
| --- | --- | --- | --- | --- | --- |
| S91 | electrons (too heavy for band transport) | −640 | −442 ± 2 | −243 | −413 |

Flat bands
The holes of S91 have a mass over 30, so a band's Seebeck coefficient doesn't apply to them.

No power factor or zT
Neither is given for holes and electrons, since their scattering wasn't calculated.
